# Thermal conductivity of the lattice: ZnFeNiI6, polymorph S194

The nominal charges in ZnFeNiI6 are Zn +2, Fe +2, Ni +2 and I -1.

Thermal conductivity of the lattice of polymorph S194, from three-phonon and isotope scattering in the learned potential (phono3py, relaxation times, with the terms between branches)
| T (K) | Mean over directions (W/(m K)) | Share from coherence between branches |
| --- | --- | --- |
| 100 | 4.98 | 2% |
| 200 | 2.49 | 6% |
| 300 | 1.71 | 9% |
| 600 | 0.931 | 17% |
| 900 | 0.671 | 23% |

At 300 K, in W/(m K)
| Mean | Error bar | Along a | Along b | Along c | Mean with 30 nm grains |
| --- | --- | --- | --- | --- | --- |
| 1.71 | ±0.21 | 2.86 | 2.03 | 0.234 | 1.24 |

Sources of the error bar of S194, added in quadrature
| Source | Arithmetic | Change (W/(m K)) |
| --- | --- | --- |
| Mesh, carried on to an endless one | (1.706 − 1.639)/(∛(405/168) − 1) | 0.197 |
| Range of the constants | 1.573 − 1.639 | −0.066 |

Diffusivity κ/C and effusivity √(κC) of S194, from the mean conductivity and the harmonic heat capacity
| T (K) | κ (W/(m K)) | C (MJ/(m³ K)) | Diffusivity (mm²/s) | Effusivity (W √s/(m² K)) |
| --- | --- | --- | --- | --- |
| 100 | 4.98 | 1.06 | 4.69 | 2300 |
| 300 | 1.71 | 1.27 | 1.34 | 1470 |
| 600 | 0.931 | 1.29 | 0.720 | 1100 |

The modes of S194 at 300 K, with medians weighted by the heat carried as particles
| Median frequency (THz) | Speed (km/s) | Lifetime (ps) | Mean free path (nm) |
| --- | --- | --- | --- |
| 1.4 | 1.35 | 8.2 | 11 |

Anharmonicity of S194
| T (K) | Width ÷ frequency, capped at 100%, mean by heat capacity | Heat capacity in overdamped modes | Anharmonic share of the rms force |
| --- | --- | --- | --- |
| 100 | 0.7% | 0.0% | 20% |
| 300 | 2.2% | 0.0% | 33% |
| 600 | 4.5% | 0.0% | 46% |

Limits and warnings
The bar is the mean's alone, and covers the mesh and the range of the third-order constants, but those constants weren't tested against DFT for S194. It doesn't cover the harmonic supercell's size, four-phonon scattering, the shift of frequencies with temperature or defects, which may matter more.
The potential has no spins, so magnetic order, its heat capacity and its coupling to the lattice are left out.
In S194 46% of the rms force at 600 K isn't harmonic, so its values at that temperature and above are rough.
For Fe in S194 41% of the rms force isn't harmonic at 300 K, so that element's motion is rough from there.
No separate long-range electric term is added to the phonons, so the splitting of longitudinal from transverse optical modes is missing at Γ and rough near it.
The values are for a perfect crystal, and assume that the phase survives at each temperature.

Wall time and hardware
The test of anharmonicity, the third-order constants and phono3py's three runs, in the learned potential, for S194 (18 atoms in the cell): 411 s on one H100 and 20 CPU cores, both shared with up to five other calculations.




Further known sources of error: the mesh of k-points or wave vectors.